# Charges and bonding: KRbTa3AuO9, polymorph S91

Calculated with VASP (r²SCAN+rVV10, r²SCAN and HSE06).

The nominal charges in KRbTa3AuO9 are K +1, Rb +1, Ta +5, Au +1 and O -2.

Charges and bonding of KRbTa3AuO9 in polymorph S91
Structure: S91 (P1), 60 atoms
Method: Bader basins of the density in r²SCAN with rVV10, by critic2

Bader charges (e) and basin volumes (Å³), as each element's mean (± is the change with lighter settings and to HSE06, and at least 0.01)
Rb: +0.86 ± 0.01, nominal charge +1, volume 25.4
K: +0.85 ± 0.01, nominal charge +1, volume 18.8
Ta: +2.93 ± 0.05, nominal charge +5, volume 9.6, sites from +2.89 to +2.95
Au: +0.44 ± 0.03, nominal charge +1, volume 29.1, sites from +0.43 to +0.45
O: -1.22 ± 0.02, nominal charge -2, volume 14.7, sites from -1.32 to -1.12
Nominal charges are assumed with the formula, for every polymorph alike, and need not be this structure's oxidation states

Hirshfeld charges (e), as each element's mean
Rb +0.31, K +0.29, Ta +0.66, Au +0.31, O -0.32

Least density on the line between neighbours (e/Å³), as a mean, with their mean distance and the ELF there
Ta–O: 0.89 at 2.00 Å, ELF 0.27
Au–O: 0.79 at 2.03 Å, ELF 0.23
K–O: 0.17 at 2.56 Å, ELF 0.04
Rb–O: 0.16 at 2.70 Å, ELF 0.05
Rb–Au: 0.08 at 3.43 Å, ELF 0.04
K–Au: 0.06 at 3.41 Å, ELF 0.03
K–Ta: 0.06 at 3.44 Å, ELF 0.02
K–K: 0.03 at 3.34 Å, ELF 0.01

Range of the smooth density's electrostatic energy at the nuclei, among each element's sites (eV; not core levels: no exchange, correlation or one-centre terms)
Rb 0.27, K 0.25, Ta 0.46, Au 0.06, O 0.99

Wall time and hardware
Rough PBE steps, only to start the orbitals (for the charges), in VASP at 600 eV, 60 atoms of S91 (P1), 8 k-points, 316 bands: 710 s on 16 CPU cores (AMD EPYC)
r²SCAN+rVV10, self-consistent (for the charges), in VASP at 600 eV, 60 atoms of S91 (P1), 8 k-points, 316 bands: 1465 s on 16 CPU cores (AMD EPYC)
r²SCAN+rVV10, ELF of converged orbitals (for the charges), in VASP at 600 eV, 60 atoms of S91 (P1), 8 k-points, 316 bands: 22 s on 16 CPU cores (AMD EPYC)
Rough PBE steps, only to start the orbitals (for the charges' error bars), in VASP at 500 eV, 60 atoms of S91 (P1), 1 k-point, 316 bands: 70 s on 16 CPU cores (AMD EPYC)
r²SCAN, self-consistent (for the charges' error bars), in VASP at 500 eV, 60 atoms of S91 (P1), 1 k-point, 316 bands: 110 s on 16 CPU cores (AMD EPYC)
HSE06, self-consistent from converged r²SCAN orbitals (for the charges' error bars), in VASP at 500 eV, 60 atoms of S91 (P1), 1 k-point, 304 bands: 401 s on 16 CPU cores (AMD EPYC)
Bader basins in critic2, 60 atoms of S91 (P1), grid 144×144×180: 19.1 s with 16 CPU threads (AMD EPYC)
Hirshfeld charges in critic2, 60 atoms of S91 (P1), grid 144×144×180: 38.1 s with 16 CPU threads (AMD EPYC)
